# Phonons of HgBiCl5 in DFT: Hg3Bi5Cl28

Calculated with VASP (r²SCAN+rVV10) and phonopy.

## The displacements

| Run | Atom | Displacement (Å) | Energy above the undisplaced cell (meV) | Restoring force over displacement (eV/Å²) | Electronic steps |
| --- | --- | --- | --- | --- | --- |
| 1 | Cl 1 | 0.0105 0.0170 −0.0002 | 0.43 | 2.338 | 10 |
| 2 | Cl 1 | 0.0009 0.0074 0.0185 | 0.94 | 5.410 | 10 |
| 3 | Cl 1 | 0.0117 −0.0162 0.0003 | 0.67 | 3.114 | 10 |
| 4 | Cl 4 | 0.0105 0.0170 −0.0002 | 1.24 | 6.679 | 10 |
| 5 | Cl 4 | 0.0009 0.0074 0.0185 | 0.78 | 4.114 | 10 |
| 6 | Cl 4 | 0.0117 −0.0162 0.0003 | 0.87 | 3.072 | 10 |
| 7 | Cl 7 | 0.0105 0.0170 −0.0002 | 1.23 | 3.485 | 10 |
| 8 | Cl 7 | 0.0009 0.0074 0.0185 | 1.81 | 7.677 | 10 |
| 9 | Cl 7 | 0.0117 −0.0162 0.0003 | 0.26 | 2.479 | 10 |
| 10 | Cl 10 | 0.0105 0.0170 −0.0002 | 1.43 | 2.982 | 10 |
| 11 | Cl 10 | 0.0009 0.0074 0.0185 | 1.13 | 2.820 | 10 |
| 12 | Cl 10 | 0.0117 −0.0162 0.0003 | 0.40 | 6.472 | 10 |
| 13 | Cl 25 | 0.0105 0.0170 −0.0002 | 0.98 | 3.191 | 10 |
| 14 | Cl 25 | 0.0009 0.0074 0.0185 | 1.03 | 7.381 | 10 |
| 15 | Cl 25 | 0.0117 −0.0162 0.0003 | 0.56 | 2.515 | 10 |
| 16 | Hg 31 | 0.0105 0.0170 −0.0002 | 0.86 | 5.569 | 10 |
| 17 | Hg 31 | 0.0009 0.0074 0.0185 | 2.60 | 13.949 | 10 |
| 18 | Hg 31 | 0.0117 −0.0162 0.0003 | 0.69 | 3.357 | 10 |
| 19 | Bi 37 | 0.0105 0.0170 −0.0002 | 1.51 | 6.435 | 10 |
| 20 | Bi 37 | 0.0009 0.0074 0.0185 | 1.65 | 5.725 | 8 |
| 21 | Bi 37 | 0.0117 −0.0162 0.0003 | 0.77 | 7.568 | 10 |
| 22 | Cl 1 | −0.0105 −0.0170 0.0002 | 0.55 | 2.340 | 10 |
| 23 | Cl 1 | −0.0009 −0.0074 −0.0185 | 1.23 | 5.264 | 10 |
| 24 | Cl 1 | −0.0117 0.0162 −0.0003 | 0.62 | 3.120 | 10 |
| 25 | Cl 4 | −0.0105 −0.0170 0.0002 | 1.56 | 7.084 | 10 |
| 26 | Cl 4 | −0.0009 −0.0074 −0.0185 | 0.88 | 3.987 | 10 |
| 27 | Cl 4 | −0.0117 0.0162 −0.0003 | 0.40 | 3.046 | 10 |
| 28 | Cl 7 | −0.0105 −0.0170 0.0002 | 0.21 | 3.468 | 10 |
| 29 | Cl 7 | −0.0009 −0.0074 −0.0185 | 1.41 | 8.180 | 10 |
| 30 | Cl 7 | −0.0117 0.0162 −0.0003 | 0.78 | 2.464 | 10 |
| 31 | Cl 10 | −0.0105 −0.0170 0.0002 | −0.20 | 2.944 | 10 |
| 32 | Cl 10 | −0.0009 −0.0074 −0.0185 | 0.04 | 2.864 | 10 |
| 33 | Cl 10 | −0.0117 0.0162 −0.0003 | 2.30 | 6.780 | 10 |
| 34 | Cl 25 | −0.0105 −0.0170 0.0002 | 0.33 | 3.064 | 8 |
| 35 | Cl 25 | −0.0009 −0.0074 −0.0185 | 2.05 | 7.756 | 10 |
| 36 | Cl 25 | −0.0117 0.0162 −0.0003 | 0.50 | 2.549 | 8 |
| 37 | Hg 31 | −0.0105 −0.0170 0.0002 | 1.43 | 5.656 | 10 |
| 38 | Hg 31 | −0.0009 −0.0074 −0.0185 | 3.07 | 14.128 | 10 |
| 39 | Hg 31 | −0.0117 0.0162 −0.0003 | 0.69 | 3.314 | 10 |
| 40 | Bi 37 | −0.0105 −0.0170 0.0002 | 1.20 | 6.841 | 10 |
| 41 | Bi 37 | −0.0009 −0.0074 −0.0185 | 0.65 | 5.561 | 10 |
| 42 | Bi 37 | −0.0117 0.0162 −0.0003 | 2.37 | 7.791 | 8 |

## The run that the report quotes

```
DAV:   4    -0.855133895687E+03   -0.92740E-03   -0.54788E-03   888   0.438E-01    0.635E-01
DAV:   5    -0.855134156954E+03   -0.26127E-03   -0.21389E-03   760   0.147E-01    0.133E-01
DAV:   6    -0.855134089740E+03    0.67214E-04   -0.34814E-04   752   0.121E-01    0.564E-02
DAV:   7    -0.855134097697E+03   -0.79569E-05   -0.16684E-04   760   0.363E-02    0.473E-02
DAV:   8    -0.855134094939E+03    0.27575E-05   -0.16652E-05   680   0.203E-02    0.119E-02
DAV:   9    -0.855134097744E+03   -0.28042E-05   -0.31239E-06   376   0.793E-03    0.289E-03
DAV:  10    -0.855134098324E+03   -0.58045E-06   -0.78745E-07   304   0.676E-03
   1 F= -.85513410E+03 E0= -.85513410E+03  d E =-.886171E-78
```

```
  FREE ENERGIE OF THE ION-ELECTRON SYSTEM (eV)
  ---------------------------------------------------
  free  energy   TOTEN  =      -855.13409832 eV

  energy  without entropy=     -855.13409832  energy(sigma->0) =     -855.13409832
 POSITION                                       TOTAL-FORCE (eV/Angst)
 -----------------------------------------------------------------------------------
      4.09406      4.68386      1.40612         0.003501      0.004571      0.006182
      8.12768      4.69526      1.42529         0.000863      0.003641      0.006929
      6.54835     -4.35306      1.53023         0.001638     -0.000579      0.010588
      4.05069      7.12184      3.74235        -0.003070      0.012937      0.000176
      8.08432      7.13324      3.76151        -0.006218      0.012069     -0.000884
      6.50498     -1.91508      3.86646        -0.005040      0.013386      0.000731
      8.74123     -1.35199      1.05705        -0.009082     -0.022951     -0.003615
      6.28695      7.68492      0.93294        -0.010765     -0.022646     -0.003041
      4.70761     -1.36339      1.03789        -0.010579     -0.022905     -0.003925
      4.13859      3.68012      4.78689         0.008815     -0.051670     -0.007545
      8.17222      3.69152      4.80605         0.005150     -0.051668     -0.008393
      6.59288     -5.35680      4.91100         0.006290     -0.051042     -0.007414
      8.47423     -0.60906      8.74196        -0.002065     -0.003281     -0.005963
      6.01995      8.42786      8.61785        -0.003084     -0.001418     -0.006212
      4.44061     -0.62045      8.72279        -0.001029     -0.003891     -0.006373
      8.51760     -3.04704      6.40573         0.003982     -0.010833      0.003514
      6.06332      5.98988      6.28162         0.004804     -0.011219      0.002373
      4.48398     -3.05843      6.38657         0.006157     -0.011206      0.004695
      8.42970      0.39469      5.36119        -0.006958      0.051990      0.010057
      5.97542      9.43160      5.23708        -0.006693      0.051290      0.010523
      4.39608      0.38329      5.34203        -0.004938      0.050853      0.010472
      3.82706      5.42680      9.09103         0.008882      0.022432     -0.003778
      7.86069      5.43820      9.11019         0.010991      0.023822      0.001620
      6.28135     -3.61012      9.21514        -0.090984     -0.004831     -0.138632
      2.26939      1.91659      2.55764        -0.113004     -0.020269     -0.099334
      6.30302      1.92799      2.57680        -0.014149     -0.008916      0.029632
     10.33664      1.93938      2.59596        -0.016960     -0.007968      0.023143
     10.29890      2.15822      7.59044         0.016082      0.010263     -0.029541
      2.23166      2.13542      7.55212         0.016008      0.009262     -0.029372
      6.26528      2.14682      7.57128         0.015626      0.008803     -0.030155
      7.25106     -7.28789      0.90822         0.216676      0.064822      0.280198
      4.79763      1.75645      0.80266         0.009087      0.010274      0.018477
      8.83126      1.76785      0.82182         0.008404      0.010434      0.018269
      5.31637     11.35527      9.22131        -0.014689     -0.019180     -0.008721
      3.73704      2.30695      9.32626        -0.008785     -0.010587     -0.007070
      7.77066      2.31835      9.34542        -0.014005     -0.008819     -0.006376
     10.10018     -0.96544      6.70165         0.030274     -0.027493     -0.021556
      7.64590      8.07148      6.57754         0.026921     -0.028365     -0.019910
      6.06656     -0.97684      6.68249         0.026717     -0.023084     -0.024194
      2.46811      5.04024      3.44643        -0.033721      0.015597      0.008990
      6.50174      5.05164      3.46559        -0.028951      0.025581      0.017074
      4.92240     -3.99667      3.57054        -0.022098      0.022795      0.008360
 -----------------------------------------------------------------------------------
    total drift:                               -0.000845      0.000503      0.001113
```

## Frequencies at the wave vectors that the supercell holds, in THz

(−0.333, 0.333, 0.000): 0.62 0.72 0.98 1.00 1.07 1.22 1.24 1.48 1.70 1.83 2.12 2.22 2.35 2.50 2.62 2.73 2.98 3.18 3.29 3.32 3.58 3.61 3.66 3.89 4.15 4.29 4.38 4.67 4.89 5.04 5.31 5.67 6.37 7.01 7.14 7.55 8.41 8.72 8.80 8.95 10.34 10.42

Further known sources of error: the electrons' incomplete convergence; the phonons' missing dipole–dipole term.
